# Self-consistent phonons for S522: ErAs3O9

Its self-consistent runs, the preliminary ones and those for corrections included. Energies and band edges depend on the cutoff and k-points, and different programs and functionals share no zero. A gap that is reported also takes in k-points off these meshes
| Program | Functional | Cutoff (eV) | Cell | Å³/atom | k-points | Energy (eV) | Band edges on its mesh (eV) | Pressure (GPa) | Largest force (eV/Å) |
| --- | --- | --- | --- | --- | --- | --- | --- | --- | --- |
| Our DFT code | pbesol (4f in the core) | 500 | Er2As6O18 | 10.039 | 12 | −55577.52169 | 10.1778 12.4088 | 2.685 | 0.2682 |
| Our DFT code | pbesol (4f in the core) | 500 | Er2As6O18 | 10.143 | 12 | −55577.57176 | 10.0361 12.0884 | −0.005 | 0.0037 |
| Our DFT code | pbesol (4f in the core) | 500 | Er2As6O18 | 10.143 | 26 | −55577.57182 | 10.0279 12.0884 | −0.005 | 0.0037 |
| Our DFT code | pbesol (4f in the core) | 500 | Er2As6O18 | 10.143 | 24 | −55577.57183 | 10.0256 12.2796 | −0.005 | 0.0040 |
| Our DFT code | pbesol (4f in the core) | 500 | Er4As12O36 | 10.259 | 12 | −111152.31348 | 9.9680 11.9697 | −0.245 | 3.3744 |
| Our DFT code | pbesol (4f in the core) | 500 | Er4As12O36 | 10.259 | 12 | −111152.59565 | 10.0663 11.9602 | −0.253 | 2.5945 |
| Our DFT code | pbesol (4f in the core) | 500 | Er4As12O36 | 10.259 | 12 | −111152.57140 | 9.9783 11.8895 | 0.093 | 3.6290 |
| Our DFT code | pbesol (4f in the core) | 500 | Er4As12O36 | 10.259 | 12 | −111152.36923 | 10.0713 11.9646 | 1.236 | 3.9815 |
| Our DFT code | pbesol (4f in the core) | 500 | Er4As12O36 | 10.259 | 12 | −111152.57033 | 10.0636 11.8971 | −1.520 | 4.0082 |
| Our DFT code | pbesol (4f in the core) | 500 | Er4As12O36 | 10.259 | 12 | −111152.46801 | 10.0548 11.9228 | 0.062 | 4.2461 |
| Our DFT code | pbesol (4f in the core) | 500 | Er4As12O36 | 10.259 | 12 | −111152.43623 | 9.9667 11.9388 | 0.486 | 2.9106 |
| Our DFT code | pbesol (4f in the core) | 500 | Er4As12O36 | 10.259 | 12 | −111152.83897 | 9.8759 11.8911 | −0.948 | 2.5801 |
| Our DFT code | pbesol (4f in the core) | 500 | Er4As12O36 | 10.259 | 12 | −111152.95326 | 10.0931 11.9522 | −0.654 | 3.0256 |
| Our DFT code | pbesol (4f in the core) | 500 | Er4As12O36 | 10.259 | 12 | −111152.89452 | 10.0149 11.9632 | −0.237 | 2.8854 |
| Our DFT code | pbesol (4f in the core) | 500 | Er4As12O36 | 10.259 | 12 | −111152.04652 | 10.0331 11.8786 | −0.472 | 3.4305 |
| Our DFT code | pbesol (4f in the core) | 500 | Er4As12O36 | 10.259 | 12 | −111152.65942 | 10.1788 11.9251 | −1.588 | 2.6797 |
| Our DFT code | pbesol (4f in the core) | 500 | Er4As12O36 | 10.259 | 12 | −111152.38443 | 10.1448 11.8836 | −0.551 | 3.7217 |
| Our DFT code | pbesol (4f in the core) | 500 | Er4As12O36 | 10.259 | 12 | −111152.71160 | 9.9953 11.9497 | 0.736 | 2.6977 |
